# A search for the first reaction for F1-1: Li20Zr2Ti

Its self-consistent runs, the preliminary ones and those for corrections included. Energies and band edges depend on the cutoff and k-points, and different programs and functionals share no zero
| Program | Functional | Cutoff (eV) | Cell | Å³/atom | k-points | Energy (eV) | Pressure (GPa) | Largest force (eV/Å) |
| --- | --- | --- | --- | --- | --- | --- | --- | --- |
| VASP | r2scan+rvv10 (spin) | 500 | Li1F3 | 11.121 | 16 | −18.66044 |  | 0.1410 |
| VASP | r2scan+rvv10 | 600 | Li1F3 | 10.552 | 10 | −18.66718 | −0.050 | 0.0017 |
| VASP | r2scan+rvv10 | 600 | Li1F3 | 10.552 | 58 | −18.66736 | −0.122 | 0.0028 |
| VASP | r2scan+rvv10 (spin) | 500 | Li4F3 | 9.620 | 14 | −43.44792 |  | 0.6226 |
| VASP | r2scan+rvv10 | 600 | Li4F3 | 9.490 | 20 | −43.52437 | −0.056 | 0.0113 |
| VASP | r2scan+rvv10 | 600 | Li4F3 | 9.490 | 88 | −43.51629 | −0.283 | 0.0109 |
| VASP | r2scan+rvv10 (spin) | 500 | Li1F1 | 8.176 | 20 | −13.27824 |  | 0.0000 |
| VASP | r2scan+rvv10 | 600 | Li1F1 | 7.865 | 16 | −13.28396 | 0.098 | 0.0000 |
| VASP | r2scan+rvv10 | 600 | Li1F1 | 7.865 | 56 | −13.28395 | −0.220 | 0.0000 |
| VASP | r2scan+rvv10 (spin) | 500 | Li2F2 | 9.887 | 21 | −26.37301 |  | 0.0096 |
| VASP | r2scan+rvv10 | 600 | Li2F2 | 9.807 | 15 | −26.37538 | 0.015 | 0.0049 |
| VASP | r2scan+rvv10 | 600 | Li2F2 | 9.807 | 56 | −26.37534 | −0.107 | 0.0024 |
| VASP | r2scan+rvv10 (spin) | 500 | Li1F1 | 8.054 | 20 | −12.66042 |  | 0.0000 |
| VASP | r2scan+rvv10 | 600 | Li1F1 | 7.894 | 19 | −12.66759 | 0.078 | 0.0000 |
| VASP | r2scan+rvv10 | 600 | Li1F1 | 7.894 | 60 | −12.66755 | 0.007 | 0.0000 |
